# The filling of voids for S1: BaTi4Ge8

Its self-consistent runs, the preliminary ones and those for corrections included. Energies and band edges depend on the cutoff and k-points, and different programs and functionals share no zero
| Program | Functional | Cutoff (eV) | Cell | Å³/atom | k-points | Energy (eV) | Pressure (GPa) | Largest force (eV/Å) |
| --- | --- | --- | --- | --- | --- | --- | --- | --- |
| VASP | r2scan+rvv10 (spin) | 500 | Ba2Ti8Ge16 | 18.459 | 6 | −401.84102 |  | 0.0575 |
| VASP | r2scan+rvv10 | 600 | Ba2Ti8Ge16 | 18.473 | 12 | −401.97326 | −0.014 | 0.0077 |
| VASP | r2scan+rvv10 (spin) | 500 | Ba2Ti8Ge16H1 | 17.852 | 6 | −405.26637 |  | 0.2113 |
| VASP | r2scan+rvv10 | 600 | Ba2Ti8Ge16H1 | 17.854 | 12 | −405.41684 | 0.064 | 0.0184 |
| VASP | r2scan+rvv10 (spin) | 500 | Ba2Ti8Ge16H2 | 17.196 | 6 | −408.14151 |  | 0.2407 |
| VASP | r2scan+rvv10 (spin) | 600 | Ba2Ti8Ge16H2 | 17.210 | 12 | −408.31037 | 0.065 | 0.0139 |
| VASP | r2scan+rvv10 (spin) | 600 | Ba2Ti8Ge16H2 | 17.233 | 12 | −408.30984 | −0.106 | 0.0094 |
| VASP | r2scan+rvv10 (spin) | 500 | Ba2Ti8Ge16H1 | 17.854 | 6 | −405.28302 |  | 0.0779 |
| VASP | r2scan+rvv10 | 600 | Ba2Ti8Ge16H1 | 17.860 | 24 | −405.40606 | −0.001 | 0.0040 |
| VASP | r2scan+rvv10 | 600 | Ba2Ti8Ge16H1 | 17.860 | 40 | −405.42076 | −0.016 | 0.0791 |
| VASP | r2scan+rvv10 (spin) | 500 | Ba8Ge16 | 30.294 | 5 | −449.36043 |  | 0.1368 |
| VASP | r2scan+rvv10 | 600 | Ba8Ge16 | 29.812 | 5 | −449.42955 | 0.032 | 0.0044 |
| VASP | r2scan+rvv10 | 600 | Ba8Ge16 | 29.812 | 12 | −449.42167 | 0.514 | 0.0138 |
| VASP | r2scan+rvv10 (spin) | 500 | Ti20Ge16 | 16.005 | 5 | −540.51011 |  | 0.2314 |
| VASP | r2scan+rvv10 | 600 | Ti20Ge16 | 15.833 | 8 | −540.92170 | 0.102 | 0.0179 |
| VASP | r2scan+rvv10 (spin) | 500 | Ti20Ge16 | 15.833 | 16 | −540.55663 |  | 0.0366 |
| VASP | r2scan+rvv10 | 500 | Ti20Ge16 | 15.833 | 16 | −540.55664 |  | 0.0364 |
| VASP | r2scan+rvv10 | 600 | Ti20Ge16 | 15.833 | 24 | −540.88268 | 0.053 | 0.0413 |
| VASP | r2scan+rvv10 (spin) | 500 | Ti1H2 | 7.190 | 30 | −23.39856 |  | 0.0000 |
| VASP | r2scan+rvv10 | 600 | Ti1H2 | 7.049 | 40 | −23.42828 | −0.040 | 0.0000 |
| VASP | r2scan+rvv10 (spin) | 500 | Ti1H2 | 7.049 | 102 | −23.41273 |  | 0.0000 |
| VASP | r2scan+rvv10 | 500 | Ti1H2 | 7.049 | 102 | −23.41273 |  | 0.0000 |
| VASP | r2scan+rvv10 | 600 | Ti1H2 | 7.049 | 405 | −23.43035 | 0.011 | 0.0000 |
| VASP | r2scan+rvv10 | 600 | Ba2Ti8Ge16H1 | 17.860 | 40 | −405.42076 | −0.006 | 0.0798 |
